# A swap for S1: CaNi5Sn3

Its self-consistent runs, the preliminary ones and those for corrections included. Energies and band edges depend on the cutoff and k-points, and different programs and functionals share no zero
| Program | Functional | Cutoff (eV) | Cell | Å³/atom | k-points | Energy (eV) | Pressure (GPa) | Largest force (eV/Å) |
| --- | --- | --- | --- | --- | --- | --- | --- | --- |
| Our DFT code | r2scan+rvv10 | 500 | Ca2Ni10Sn6 | 16.226 | 12 | −98310.54847 | −0.069 | 0.0751 |
| Our DFT code | r2scan+rvv10 | 500 | Ca2Ni10Sn6 | 16.221 | 25 | −98310.60580 | 0.002 | 0.0032 |
| Our DFT code | r2scan+rvv10 | 500 | Ca2Ni10Sn6 | 16.221 | 49 | −98310.61241 | 0.008 | 0.0157 |
| Our DFT code | r2scan+rvv10 | 500 | Ca6Sn18Ni30 | 16.221 | 10 | −294930.13421 | 0.301 | 0.0061 |
| Our DFT code | r2scan+rvv10 (spin) | 500 | Ca6Sn18Ni30 | 16.221 | 10 | −294930.13421 | 0.301 | 0.0061 |
| Our DFT code | r2scan+rvv10 | 500 | Ca6Ni30Sn18 | 16.221 | 14 | −294930.14018 | 0.635 | 0.0136 |
| Our DFT code | r2scan+rvv10 (spin) | 500 | Ca6Ni30Sn18 | 16.221 | 14 | −294930.14018 | 0.635 | 0.0136 |
| Our DFT code | r2scan+rvv10 | 500 | Ca6Ni30Sn18 | 16.221 | 14 | −294930.08885 | 0.851 | 0.0169 |
| Our DFT code | r2scan+rvv10 (spin) | 500 | Ca6Ni30Sn18 | 16.221 | 14 | −294930.08885 | 0.851 | 0.0169 |
| Our DFT code | r2scan+rvv10 | 500 | Ca2Ni10Sn6 | 16.221 | 266 | −98310.61672 | 0.017 | 0.0154 |
| Our DFT code | r2scan+rvv10 | 500 | Ca2Ni10Sn6 | 16.221 | 30 | −98310.62266 |  |  |
| Our DFT code | r2scan+rvv10 | 500 | Ca2Ni10Sn6 | 16.221 | 16 | −98310.60637 | 0.018 | 0.0059 |
| Our DFT code | r2scan+rvv10 | 500 | Ca6Ni30Sn18 | 16.221 | 90 | −294930.15041 | 0.643 | 0.0173 |
| Our DFT code | r2scan+rvv10 | 500 | Ca6Sn18Ni30 | 16.221 | 57 | −294930.15995 | 0.297 | 0.0245 |
| Our DFT code | r2scan+rvv10 | 500 | Ca6Ni30Sn18 | 16.221 | 90 | −294930.10884 | 0.854 | 0.0209 |
| Our DFT code | r2scan+rvv10 | 500 | Ca6Ni30Sn18 | 16.221 | 10 | −294931.81897 | 0.019 | 0.0174 |
| Our DFT code | r2scan+rvv10 | 500 | Ni30Ca6Sn18 | 16.221 | 14 | −294928.34058 | 0.016 | 0.0161 |
| Our DFT code | r2scan+rvv10 (spin) | 500 | Ni30Ca6Sn18 | 16.221 | 14 | −294928.34058 | 0.016 | 0.0161 |
| Our DFT code | r2scan+rvv10 | 500 | Ni30Ca6Sn18 | 16.221 | 14 | −294928.29229 | 0.063 | 0.0120 |
| Our DFT code | r2scan+rvv10 (spin) | 500 | Ni30Ca6Sn18 | 16.221 | 14 | −294928.29229 | 0.063 | 0.0120 |
| Our DFT code | r2scan+rvv10 | 500 | Ni30Ca6Sn18 | 16.221 | 14 | −294928.06535 | 0.367 | 0.0047 |
| Our DFT code | r2scan+rvv10 (spin) | 500 | Ni30Ca6Sn18 | 16.221 | 14 | −294928.06535 | 0.367 | 0.0047 |
| Our DFT code | r2scan+rvv10 | 500 | Ni30Ca6Sn18 | 16.221 | 90 | −294928.35555 | 0.018 | 0.0175 |
| Our DFT code | r2scan+rvv10 | 500 | Ni30Ca6Sn18 | 16.221 | 90 | −294928.31692 | 0.063 | 0.0153 |
| Our DFT code | r2scan+rvv10 | 500 | Ca6Ni30Sn18 | 16.221 | 14 | −294931.81911 | 0.016 | 0.0061 |
